# A search for hops corrected by DFT for S1: TiRe6Si2O18

Its self-consistent runs, the preliminary ones and those for corrections included. Energies and band edges depend on the cutoff and k-points, and different programs and functionals share no zero
| Program | Functional | Cutoff (eV) | Cell | Å³/atom | k-points | Energy (eV) | Pressure (GPa) | Largest force (eV/Å) |
| --- | --- | --- | --- | --- | --- | --- | --- | --- |
| VASP | r2scan+rvv10 (charge +2) | 600 | Ti3Re18Si6O53 | 9.640 | 4 | −1557.07157 | −7.802 | 1.1873 |
| VASP | r2scan+rvv10 (charge +2) | 600 | Ti3Re18Si6O53 | 9.640 | 4 | −1557.37327 | −6.909 | 1.2860 |
| VASP | r2scan+rvv10 (charge +2) | 600 | Ti3Re18Si6O53 | 9.640 | 4 | −1557.50883 | −5.712 | 0.7801 |
| VASP | r2scan+rvv10 (charge +2) | 600 | Ti3Re18Si6O53 | 9.640 | 4 | −1557.58708 | −6.008 | 0.4738 |
| VASP | r2scan+rvv10 (charge +2) | 600 | Ti3Re18Si6O53 | 9.640 | 4 | −1557.60628 | −6.246 | 0.0948 |
| VASP | r2scan+rvv10 (charge +2) | 600 | Ti3Re18Si6O53 | 9.640 | 4 | −1557.14741 | −7.043 | 1.6025 |
| VASP | r2scan+rvv10 (charge +2) | 600 | Ti3Re18Si6O53 | 9.640 | 4 | −1557.37750 | −5.396 | 2.9043 |
| VASP | r2scan+rvv10 (charge +2) | 600 | Ti3Re18Si6O53 | 9.640 | 4 | −1557.60734 | −6.267 | 1.3302 |
| VASP | r2scan+rvv10 (charge +2) | 600 | Ti3Re18Si6O53 | 9.640 | 4 | −1557.66914 | −6.219 | 0.5431 |
| VASP | r2scan+rvv10 (charge +2) | 600 | Ti3Re18Si6O53 | 9.640 | 4 | −1557.68938 | −6.070 | 0.3387 |
| VASP | r2scan+rvv10 (charge +2) | 600 | Ti3Re18Si6O53 | 9.640 | 4 | −1556.92790 | −7.115 | 1.3717 |
| VASP | r2scan+rvv10 (charge +2) | 600 | Ti3Re18Si6O53 | 9.640 | 4 | −1557.15140 | −5.826 | 2.3698 |
| VASP | r2scan+rvv10 (charge +2) | 600 | Ti3Re18Si6O53 | 9.640 | 4 | −1557.30178 | −5.888 | 0.7562 |
| VASP | r2scan+rvv10 (charge +2) | 600 | Ti3Re18Si6O53 | 9.640 | 4 | −1557.34512 | −6.120 | 0.2435 |
| VASP | r2scan+rvv10 (charge +2) | 600 | Ti3Re18Si6O53 | 9.640 | 4 | −1553.84215 | −5.467 | 1.3225 |
| VASP | r2scan+rvv10 (charge +2) | 600 | Ti3Re18Si6O53 | 9.640 | 4 | −1554.03202 | −4.668 | 0.7114 |
| VASP | r2scan+rvv10 (charge +2) | 600 | Ti3Re18Si6O53 | 9.640 | 4 | −1554.09395 | −4.744 | 0.0997 |
| VASP | r2scan+rvv10 (charge +2) | 600 | Ti3Re18Si6O53 | 9.640 | 5 | −1554.17058 | −4.757 | 0.9496 |
| VASP | r2scan+rvv10 (charge +2) | 600 | Ti3Re18Si6O53 | 9.640 | 5 | −1554.43437 | −6.236 | 1.8300 |
| VASP | r2scan+rvv10 (charge +2) | 600 | Ti3Re18Si6O53 | 9.640 | 5 | −1554.63491 | −5.900 | 1.0330 |
| VASP | r2scan+rvv10 (charge +2) | 600 | Ti3Re18Si6O53 | 9.640 | 5 | −1554.67065 | −5.129 | 0.8775 |
| VASP | r2scan+rvv10 (charge +2) | 600 | Ti3Re18Si6O53 | 9.640 | 5 | −1554.75910 | −5.402 | 0.3824 |
| VASP | r2scan+rvv10 (charge +2) | 600 | Ti3Re18Si6O53 | 9.640 | 5 | −1554.77019 | −5.416 | 0.2095 |
| VASP | r2scan+rvv10 (charge +2) | 600 | Ti3Re18Si6O53 | 9.640 | 5 | −1554.82532 | −5.288 | 0.7540 |
| VASP | r2scan+rvv10 (charge +2) | 600 | Ti3Re18Si6O53 | 9.640 | 4 | −1552.83196 | −1.606 | 1.0306 |
| VASP | r2scan+rvv10 (charge +2) | 600 | Ti3Re18Si6O53 | 9.640 | 4 | −1553.09308 | −0.839 | 0.4836 |
| VASP | r2scan+rvv10 (charge +2) | 600 | Ti3Re18Si6O53 | 9.640 | 4 | −1553.11938 | −0.872 | 0.2125 |
| VASP | r2scan+rvv10 (charge +2) | 600 | Ti3Re18Si6O53 | 9.640 | 5 | −1553.16903 | −0.952 | 0.7133 |
| VASP | r2scan+rvv10 (charge +2) | 600 | Ti3Re18Si6O53 | 9.640 | 4 | −1553.84721 | −2.373 | 1.2777 |
| VASP | r2scan+rvv10 (charge +2) | 600 | Ti3Re18Si6O53 | 9.640 | 4 | −1554.08332 | −1.334 | 0.5119 |
| VASP | r2scan+rvv10 (charge +2) | 600 | Ti3Re18Si6O53 | 9.640 | 4 | −1554.12920 | −1.476 | 0.1513 |
| VASP | r2scan+rvv10 (charge +2) | 600 | Ti3Re18Si6O53 | 9.640 | 5 | −1554.16644 | −1.545 | 0.4942 |
